# Thermal expansion and heat capacity: NiH2BrN, polymorph S4

The nominal charges in NiH2BrN are Ni +2, H +1, Br -1 and N -3.

Thermal expansion and heat capacity of polymorph S4, from harmonic phonons in the learned potential
| At 300 K | Value | Error bar | The bar covers |
| --- | --- | --- | --- |
| Volume expansion, first order (10⁻⁶/K) | 65.2 | ±14.4 | supercell, mesh and strain; the two theories |
| Volume expansion, quasi-harmonic over volume (10⁻⁶/K) | 50.9 | ±14.5 | the two theories; the fit's range |
| Grüneisen parameter, αBV/Cv | 0.66 | ±0.15 | supercell, mesh and strain; the two theories |
| Cp (J/(K mol of atoms)) | 15.13 | ±0.08 | supercell, mesh and strain; the expansion's bar |
| Vibrational entropy (J/(K mol of atoms)) | 19.26 | ±0.01 | supercell, mesh and strain |
| Static bulk modulus (GPa) | 19.7 | ±0.1 | supercell, mesh and strain |
| Bulk modulus, quasi-harmonic over volume (GPa) | 19.8 | ±0.6 | the fit's range |
| Cp (J/(g K)) | 0.489 | ±0.003 | supercell, mesh and strain; the expansion's bar |
| Debye temperature of the hot limit, from the mean square frequency (K) | 2589 | not calculated | nothing |

Linear expansion of S4 at 300 K, to first order (10⁻⁶/K)
| Run | Along a | Along b | Along c | Least principal value | Middle | Greatest |
| --- | --- | --- | --- | --- | --- | --- |
| Main | 30.0 | 5.7 | 31.5 | −5.6 | 30.9 | 40.0 |
| Repeated with other settings | 29.5 | 6.8 | 30.8 | −4.3 | 29.1 | 39.2 |

Against temperature
| T (K) | Volume expansion, first order (10⁻⁶/K) | Volume expansion, quasi-harmonic over volume (10⁻⁶/K) | Cp, first order (J/(g K)) | Bulk modulus, quasi-harmonic over volume (GPa) |
| --- | --- | --- | --- | --- |
| 100 | 51.4 | 44.2 | 0.270 | 20.2 |
| 200 | 61.8 | 51.0 | 0.402 | 19.9 |
| 300 | 65.2 | 50.9 | 0.489 | 19.8 |
| 400 | 66.8 | 48.6 | 0.549 | 19.9 |
| 600 | 68.1 | 42.0 | 0.622 | 20.4 |

Sources of the error bar on the first-order volume expansion of S4, added in quadrature
| Source | Arithmetic | Change (10⁻⁶/K) |
| --- | --- | --- |
| supercell, mesh and strain | 63.93 − 65.24 | −1.31 |
| the two theories | 50.88 − 65.24 | −14.36 |

Limits and warnings
No bar covers anharmonicity beyond the quasi-harmonic level or the functional's error.
The potential has no spins, so magnetic order, its heat capacity and its coupling to the lattice are left out.
In S4 44% of the rms force at 100 K isn't harmonic, so its values at that temperature and above are rough.
No separate long-range electric term is added to the phonons, so the splitting of longitudinal from transverse optical modes is missing at Γ and rough near it.
Values above room temperature assume that the phase survives.

Wall time and hardware
The relaxation and the phonons at rest, under strain and at each volume, with their tests, in the learned potential, for S4 (20 atoms in the cell): 10 s on one H100 and 20 CPU cores, both shared with up to five other calculations.


The route over volume fits a parabola to the phonons' free energy and entropy. On the same volumes, other polynomials give:
| T (K) | Fit | Volume expansion (10⁻⁶/K) | Bulk modulus (GPa) |
| --- | --- | --- | --- |
| 300 | Parabola, as above | 50.9 | 19.8 |
| 300 | Cubic | 46.5 | 21.6 |
| 300 | Quartic | 46.8 | 21.2 |
So these quasi-harmonic values hang on the fit's order, which no bar covers. The higher orders also follow the noise more, so they
  don't replace the parabola's.

The quasi-harmonic bulk modulus rises on warming here, which is suspect. The scan over volume keeps the shape of least static
  energy at each volume, and not that of least free energy. In another structure, where that was tested by freeing all six
  strains, it had left the expansion above 300 K too low. So the quasi-harmonic values are rough, most of all when hot.